# Phonons of F3-1 in DFT: CrGaPRu3O9

Calculated with VASP (r²SCAN+rVV10) and phonopy.

## The displacements

| Run | Atom | Displacement (Å) | Energy above the undisplaced cell (meV) | Restoring force over displacement (eV/Å²) | Electronic steps |
| --- | --- | --- | --- | --- | --- |
| 1 | O 1 | 0.0200 −0.0000 −0.0000 | 5.16 | 25.703 | 30 |
| 2 | O 1 | 0.0060 0.0191 0.0000 | 4.74 | 23.228 | 33 |
| 3 | O 1 | 0.0055 −0.0008 0.0192 | 4.63 | 23.663 | 30 |
| 4 | O 2 | 0.0200 −0.0000 −0.0000 | 1.57 | 7.668 | 30 |
| 5 | O 2 | 0.0060 0.0191 0.0000 | 3.34 | 16.143 | 33 |
| 6 | O 2 | 0.0055 −0.0008 0.0192 | 2.53 | 12.220 | 32 |
| 7 | O 3 | 0.0200 −0.0000 −0.0000 | 1.44 | 6.686 | 29 |
| 8 | O 3 | 0.0060 0.0191 0.0000 | 2.89 | 13.581 | 35 |
| 9 | O 3 | 0.0055 −0.0008 0.0192 | 3.03 | 14.357 | 31 |
| 10 | O 4 | 0.0200 −0.0000 −0.0000 | 3.31 | 16.340 | 31 |
| 11 | O 4 | 0.0060 0.0191 0.0000 | 4.44 | 22.316 | 30 |
| 12 | O 4 | 0.0055 −0.0008 0.0192 | 4.27 | 21.509 | 31 |
| 13 | O 5 | 0.0200 −0.0000 −0.0000 | 4.99 | 24.678 | 30 |
| 14 | O 5 | 0.0060 0.0191 0.0000 | 8.39 | 41.251 | 30 |
| 15 | O 5 | 0.0055 −0.0008 0.0192 | 2.81 | 14.057 | 30 |
| 16 | O 6 | 0.0200 −0.0000 −0.0000 | 7.46 | 36.797 | 30 |
| 17 | O 6 | 0.0060 0.0191 0.0000 | 2.81 | 14.208 | 30 |
| 18 | O 6 | 0.0055 −0.0008 0.0192 | 2.41 | 12.121 | 33 |
| 19 | O 7 | 0.0200 −0.0000 −0.0000 | 7.84 | 39.749 | 32 |
| 20 | O 7 | 0.0060 0.0191 0.0000 | 2.71 | 13.498 | 31 |
| 21 | O 7 | 0.0055 −0.0008 0.0192 | 2.55 | 12.945 | 29 |
| 22 | O 8 | 0.0200 −0.0000 −0.0000 | 3.40 | 16.826 | 30 |
| 23 | O 8 | 0.0060 0.0191 0.0000 | 4.42 | 22.052 | 30 |
| 24 | O 8 | 0.0055 −0.0008 0.0192 | 4.51 | 22.441 | 31 |
| 25 | O 9 | 0.0200 −0.0000 −0.0000 | 1.88 | 9.346 | 32 |
| 26 | O 9 | 0.0060 0.0191 0.0000 | 2.86 | 14.199 | 33 |
| 27 | O 9 | 0.0055 −0.0008 0.0192 | 8.37 | 41.041 | 33 |
| 28 | O 10 | 0.0200 −0.0000 −0.0000 | 1.28 | 6.810 | 29 |
| 29 | O 10 | 0.0060 0.0191 0.0000 | 2.84 | 13.497 | 32 |
| 30 | O 10 | 0.0055 −0.0008 0.0192 | 2.50 | 13.451 | 30 |
| 31 | O 11 | 0.0200 −0.0000 −0.0000 | 1.57 | 8.244 | 30 |
| 32 | O 11 | 0.0060 0.0191 0.0000 | 2.90 | 13.985 | 35 |
| 33 | O 11 | 0.0055 −0.0008 0.0192 | 2.52 | 13.132 | 32 |
| 34 | O 12 | 0.0200 −0.0000 −0.0000 | 4.83 | 24.542 | 35 |
| 35 | O 12 | 0.0060 0.0191 0.0000 | 4.73 | 23.274 | 30 |
| 36 | O 12 | 0.0055 −0.0008 0.0192 | 4.52 | 23.330 | 32 |
| 37 | O 13 | 0.0200 −0.0000 −0.0000 | 3.12 | 15.567 | 30 |
| 38 | O 13 | 0.0060 0.0191 0.0000 | 3.17 | 15.327 | 31 |
| 39 | O 13 | 0.0055 −0.0008 0.0192 | 3.10 | 15.851 | 32 |
| 40 | O 14 | 0.0200 −0.0000 −0.0000 | 3.68 | 18.492 | 31 |
| 41 | O 14 | 0.0060 0.0191 0.0000 | 4.95 | 24.760 | 31 |
| 42 | O 14 | 0.0055 −0.0008 0.0192 | 4.70 | 23.259 | 30 |
| 43 | O 15 | 0.0200 −0.0000 −0.0000 | 1.91 | 9.485 | 30 |
| 44 | O 15 | 0.0060 0.0191 0.0000 | 2.76 | 13.696 | 30 |
| 45 | O 15 | 0.0055 −0.0008 0.0192 | 8.86 | 45.134 | 31 |
| 46 | O 16 | 0.0200 −0.0000 −0.0000 | 3.74 | 18.549 | 31 |
| 47 | O 16 | 0.0060 0.0191 0.0000 | 4.88 | 24.142 | 32 |
| 48 | O 16 | 0.0055 −0.0008 0.0192 | 4.78 | 24.054 | 35 |
| 49 | O 17 | 0.0200 −0.0000 −0.0000 | 4.96 | 25.013 | 35 |
| 50 | O 17 | 0.0060 0.0191 0.0000 | 8.93 | 45.533 | 30 |
| 51 | O 17 | 0.0055 −0.0008 0.0192 | 2.69 | 13.590 | 32 |
| 52 | O 18 | 0.0200 −0.0000 −0.0000 | 3.06 | 15.344 | 31 |
| 53 | O 18 | 0.0060 0.0191 0.0000 | 3.04 | 15.665 | 32 |
| 54 | O 18 | 0.0055 −0.0008 0.0192 | 3.07 | 15.108 | 33 |
| 55 | O 19 | 0.0200 −0.0000 −0.0000 | 4.76 | 23.939 | 30 |
| 56 | O 19 | 0.0060 0.0191 0.0000 | 4.76 | 23.920 | 31 |
| 57 | O 19 | 0.0055 −0.0008 0.0192 | 5.04 | 24.938 | 35 |
| 58 | O 20 | 0.0200 −0.0000 −0.0000 | 1.72 | 8.218 | 30 |
| 59 | O 20 | 0.0060 0.0191 0.0000 | 2.86 | 14.815 | 32 |
| 60 | O 20 | 0.0055 −0.0008 0.0192 | 2.62 | 12.475 | 34 |
| 61 | O 21 | 0.0200 −0.0000 −0.0000 | 1.35 | 6.592 | 30 |
| 62 | O 21 | 0.0060 0.0191 0.0000 | 2.55 | 13.379 | 31 |
| 63 | O 21 | 0.0055 −0.0008 0.0192 | 2.80 | 13.794 | 35 |
| 64 | O 22 | 0.0200 −0.0000 −0.0000 | 2.84 | 14.394 | 30 |
| 65 | O 22 | 0.0060 0.0191 0.0000 | 2.89 | 14.647 | 32 |
| 66 | O 22 | 0.0055 −0.0008 0.0192 | 2.77 | 13.654 | 32 |
| 67 | O 23 | 0.0200 −0.0000 −0.0000 | 4.71 | 23.432 | 30 |
| 68 | O 23 | 0.0060 0.0191 0.0000 | 8.26 | 40.828 | 30 |
| 69 | O 23 | 0.0055 −0.0008 0.0192 | 3.03 | 15.269 | 31 |
| 70 | O 24 | 0.0200 −0.0000 −0.0000 | 7.35 | 36.307 | 29 |
| 71 | O 24 | 0.0060 0.0191 0.0000 | 2.59 | 13.090 | 31 |
| 72 | O 24 | 0.0055 −0.0008 0.0192 | 2.68 | 13.348 | 30 |
| 73 | O 25 | 0.0200 −0.0000 −0.0000 | 7.97 | 40.411 | 30 |
| 74 | O 25 | 0.0060 0.0191 0.0000 | 2.56 | 12.644 | 32 |
| 75 | O 25 | 0.0055 −0.0008 0.0192 | 2.74 | 13.644 | 30 |
| 76 | O 26 | 0.0200 −0.0000 −0.0000 | 3.00 | 15.006 | 32 |
| 77 | O 26 | 0.0060 0.0191 0.0000 | 2.77 | 13.696 | 31 |
| 78 | O 26 | 0.0055 −0.0008 0.0192 | 2.92 | 14.449 | 31 |
| 79 | O 27 | 0.0200 −0.0000 −0.0000 | 1.85 | 9.324 | 30 |
| 80 | O 27 | 0.0060 0.0191 0.0000 | 2.96 | 14.965 | 29 |
| 81 | O 27 | 0.0055 −0.0008 0.0192 | 8.10 | 39.949 | 32 |
| 82 | O 28 | 0.0200 −0.0000 −0.0000 | 1.30 | 6.567 | 30 |
| 83 | O 28 | 0.0060 0.0191 0.0000 | 2.59 | 12.721 | 36 |
| 84 | O 28 | 0.0055 −0.0008 0.0192 | 2.95 | 15.364 | 34 |
| 85 | O 29 | 0.0200 −0.0000 −0.0000 | 1.44 | 7.903 | 32 |
| 86 | O 29 | 0.0060 0.0191 0.0000 | 2.96 | 16.092 | 34 |
| 87 | O 29 | 0.0055 −0.0008 0.0192 | 2.49 | 12.375 | 31 |
| 88 | O 30 | 0.0200 −0.0000 −0.0000 | 4.89 | 24.307 | 32 |
| 89 | O 30 | 0.0060 0.0191 0.0000 | 5.00 | 24.973 | 35 |
| 90 | O 30 | 0.0055 −0.0008 0.0192 | 4.97 | 24.630 | 30 |
| 91 | O 31 | 0.0200 −0.0000 −0.0000 | 3.59 | 17.681 | 31 |
| 92 | O 31 | 0.0060 0.0191 0.0000 | 3.23 | 15.933 | 31 |
| 93 | O 31 | 0.0055 −0.0008 0.0192 | 3.29 | 16.761 | 29 |
| 94 | O 32 | 0.0200 −0.0000 −0.0000 | 3.73 | 18.666 | 30 |
| 95 | O 32 | 0.0060 0.0191 0.0000 | 4.51 | 22.997 | 31 |
| 96 | O 32 | 0.0055 −0.0008 0.0192 | 4.90 | 24.577 | 31 |
| 97 | O 33 | 0.0200 −0.0000 −0.0000 | 1.86 | 9.172 | 30 |
| 98 | O 33 | 0.0060 0.0191 0.0000 | 2.96 | 14.723 | 30 |
| 99 | O 33 | 0.0055 −0.0008 0.0192 | 8.64 | 43.708 | 30 |
| 100 | O 34 | 0.0200 −0.0000 −0.0000 | 3.67 | 18.273 | 29 |
| 101 | O 34 | 0.0060 0.0191 0.0000 | 4.64 | 23.290 | 31 |
| 102 | O 34 | 0.0055 −0.0008 0.0192 | 4.86 | 24.440 | 30 |
| 103 | O 35 | 0.0200 −0.0000 −0.0000 | 4.87 | 24.537 | 32 |
| 104 | O 35 | 0.0060 0.0191 0.0000 | 8.80 | 44.404 | 30 |
| 105 | O 35 | 0.0055 −0.0008 0.0192 | 2.99 | 14.886 | 32 |
| 106 | O 36 | 0.0200 −0.0000 −0.0000 | 3.29 | 16.497 | 30 |
| 107 | O 36 | 0.0060 0.0191 0.0000 | 3.18 | 16.307 | 33 |
| 108 | O 36 | 0.0055 −0.0008 0.0192 | 3.23 | 15.892 | 30 |
| 109 | P 37 | 0.0200 −0.0000 −0.0000 | 12.36 | 62.258 | 31 |
| 110 | P 37 | 0.0060 0.0191 0.0000 | 11.50 | 57.084 | 32 |
| 111 | P 37 | 0.0055 −0.0008 0.0192 | 12.25 | 61.948 | 30 |
| 112 | P 38 | 0.0200 −0.0000 −0.0000 | 12.12 | 60.233 | 31 |
| 113 | P 38 | 0.0060 0.0191 0.0000 | 12.11 | 61.256 | 30 |
| 114 | P 38 | 0.0055 −0.0008 0.0192 | 11.60 | 57.278 | 30 |
| 115 | P 39 | 0.0200 −0.0000 −0.0000 | 12.53 | 62.967 | 30 |
| 116 | P 39 | 0.0060 0.0191 0.0000 | 11.63 | 57.172 | 30 |
| 117 | P 39 | 0.0055 −0.0008 0.0192 | 11.99 | 60.489 | 30 |
| 118 | P 40 | 0.0200 −0.0000 −0.0000 | 11.90 | 59.233 | 30 |
| 119 | P 40 | 0.0060 0.0191 0.0000 | 12.07 | 61.241 | 31 |
| 120 | P 40 | 0.0055 −0.0008 0.0192 | 11.57 | 57.204 | 31 |
| 121 | Cr 41 | 0.0200 −0.0000 −0.0000 | 3.76 | 18.962 | 30 |
| 122 | Cr 41 | 0.0060 0.0191 0.0000 | 3.36 | 16.577 | 31 |
| 123 | Cr 41 | 0.0055 −0.0008 0.0192 | 3.39 | 16.548 | 31 |
| 124 | Cr 42 | 0.0200 −0.0000 −0.0000 | 5.64 | 28.270 | 32 |
| 125 | Cr 42 | 0.0060 0.0191 0.0000 | 3.57 | 17.849 | 33 |
| 126 | Cr 42 | 0.0055 −0.0008 0.0192 | 3.63 | 18.250 | 34 |
| 127 | Cr 43 | 0.0200 −0.0000 −0.0000 | 5.49 | 27.373 | 33 |
| 128 | Cr 43 | 0.0060 0.0191 0.0000 | 3.63 | 18.140 | 32 |
| 129 | Cr 43 | 0.0055 −0.0008 0.0192 | 3.64 | 18.296 | 31 |
| 130 | Cr 44 | 0.0200 −0.0000 −0.0000 | 4.28 | 21.121 | 34 |
| 131 | Cr 44 | 0.0060 0.0191 0.0000 | 3.37 | 16.927 | 36 |
| 132 | Cr 44 | 0.0055 −0.0008 0.0192 | 3.22 | 16.451 | 33 |
| 133 | Ga 45 | 0.0200 −0.0000 −0.0000 | 1.08 | 5.564 | 31 |
| 134 | Ga 45 | 0.0060 0.0191 0.0000 | 4.46 | 22.699 | 35 |
| 135 | Ga 45 | 0.0055 −0.0008 0.0192 | 5.47 | 27.355 | 32 |
| 136 | Ga 46 | 0.0200 −0.0000 −0.0000 | 5.04 | 25.793 | 30 |
| 137 | Ga 46 | 0.0060 0.0191 0.0000 | 5.31 | 26.827 | 32 |
| 138 | Ga 46 | 0.0055 −0.0008 0.0192 | 4.38 | 21.365 | 31 |
| 139 | Ga 47 | 0.0200 −0.0000 −0.0000 | 1.32 | 6.170 | 30 |
| 140 | Ga 47 | 0.0060 0.0191 0.0000 | 4.27 | 21.619 | 35 |
| 141 | Ga 47 | 0.0055 −0.0008 0.0192 | 5.30 | 25.805 | 29 |
| 142 | Ga 48 | 0.0200 −0.0000 −0.0000 | 5.62 | 28.566 | 32 |
| 143 | Ga 48 | 0.0060 0.0191 0.0000 | 5.76 | 27.806 | 30 |
| 144 | Ga 48 | 0.0055 −0.0008 0.0192 | 4.57 | 23.516 | 33 |
| 145 | Ru 49 | 0.0200 −0.0000 −0.0000 | 4.37 | 21.854 | 32 |
| 146 | Ru 49 | 0.0060 0.0191 0.0000 | 4.24 | 21.996 | 30 |
| 147 | Ru 49 | 0.0055 −0.0008 0.0192 | 4.98 | 25.528 | 31 |
| 148 | Ru 50 | 0.0200 −0.0000 −0.0000 | 6.91 | 35.573 | 31 |
| 149 | Ru 50 | 0.0060 0.0191 0.0000 | 5.20 | 25.875 | 30 |
| 150 | Ru 50 | 0.0055 −0.0008 0.0192 | 5.11 | 25.860 | 30 |
| 151 | Ru 51 | 0.0200 −0.0000 −0.0000 | 7.33 | 35.948 | 30 |
| 152 | Ru 51 | 0.0060 0.0191 0.0000 | 5.00 | 25.526 | 30 |
| 153 | Ru 51 | 0.0055 −0.0008 0.0192 | 5.33 | 25.977 | 33 |
| 154 | Ru 52 | 0.0200 −0.0000 −0.0000 | 4.26 | 22.145 | 30 |
| 155 | Ru 52 | 0.0060 0.0191 0.0000 | 5.17 | 26.492 | 32 |
| 156 | Ru 52 | 0.0055 −0.0008 0.0192 | 4.50 | 22.248 | 29 |
| 157 | Ru 53 | 0.0200 −0.0000 −0.0000 | 4.64 | 22.829 | 33 |
| 158 | Ru 53 | 0.0060 0.0191 0.0000 | 4.79 | 23.259 | 32 |
| 159 | Ru 53 | 0.0055 −0.0008 0.0192 | 4.82 | 23.753 | 29 |
| 160 | Ru 54 | 0.0200 −0.0000 −0.0000 | 4.46 | 23.291 | 35 |
| 161 | Ru 54 | 0.0060 0.0191 0.0000 | 4.33 | 22.053 | 33 |
| 162 | Ru 54 | 0.0055 −0.0008 0.0192 | 5.27 | 25.833 | 31 |
| 163 | Ru 55 | 0.0200 −0.0000 −0.0000 | 4.28 | 20.995 | 32 |
| 164 | Ru 55 | 0.0060 0.0191 0.0000 | 4.99 | 25.086 | 31 |
| 165 | Ru 55 | 0.0055 −0.0008 0.0192 | 4.43 | 21.816 | 31 |
| 166 | Ru 56 | 0.0200 −0.0000 −0.0000 | 4.99 | 25.219 | 31 |
| 167 | Ru 56 | 0.0060 0.0191 0.0000 | 4.55 | 23.174 | 34 |
| 168 | Ru 56 | 0.0055 −0.0008 0.0192 | 4.79 | 24.220 | 30 |
| 169 | Ru 57 | 0.0200 −0.0000 −0.0000 | 4.54 | 22.075 | 31 |
| 170 | Ru 57 | 0.0060 0.0191 0.0000 | 4.40 | 21.512 | 31 |
| 171 | Ru 57 | 0.0055 −0.0008 0.0192 | 4.68 | 23.573 | 29 |
| 172 | Ru 58 | 0.0200 −0.0000 −0.0000 | 4.04 | 19.976 | 34 |
| 173 | Ru 58 | 0.0060 0.0191 0.0000 | 4.68 | 22.860 | 29 |
| 174 | Ru 58 | 0.0055 −0.0008 0.0192 | 4.31 | 21.190 | 31 |
| 175 | Ru 59 | 0.0200 −0.0000 −0.0000 | 4.15 | 21.398 | 31 |
| 176 | Ru 59 | 0.0060 0.0191 0.0000 | 4.30 | 21.382 | 35 |
| 177 | Ru 59 | 0.0055 −0.0008 0.0192 | 4.54 | 22.463 | 29 |
| 178 | Ru 60 | 0.0200 −0.0000 −0.0000 | 4.34 | 21.129 | 31 |
| 179 | Ru 60 | 0.0060 0.0191 0.0000 | 4.74 | 23.510 | 33 |
| 180 | Ru 60 | 0.0055 −0.0008 0.0192 | 4.19 | 21.552 | 31 |
| 181 | O 1 | −0.0200 0.0000 0.0000 | 5.00 | 25.143 | 30 |
| 182 | O 1 | −0.0060 −0.0191 −0.0000 | 4.62 | 23.637 | 30 |
| 183 | O 1 | −0.0055 0.0008 −0.0192 | 4.75 | 23.222 | 30 |
| 184 | O 2 | −0.0200 0.0000 0.0000 | 1.48 | 7.567 | 30 |
| 185 | O 2 | −0.0060 −0.0191 −0.0000 | 3.01 | 15.581 | 34 |
| 186 | O 2 | −0.0055 0.0008 −0.0192 | 2.43 | 12.561 | 32 |
| 187 | O 3 | −0.0200 0.0000 0.0000 | 1.26 | 6.830 | 31 |
| 188 | O 3 | −0.0060 −0.0191 −0.0000 | 2.44 | 13.067 | 32 |
| 189 | O 3 | −0.0055 0.0008 −0.0192 | 2.77 | 14.642 | 30 |
| 190 | O 4 | −0.0200 0.0000 0.0000 | 3.37 | 17.070 | 31 |
| 191 | O 4 | −0.0060 −0.0191 −0.0000 | 4.35 | 21.634 | 30 |
| 192 | O 4 | −0.0055 0.0008 −0.0192 | 4.46 | 22.153 | 31 |
| 193 | O 5 | −0.0200 0.0000 0.0000 | 4.99 | 25.210 | 31 |
| 194 | O 5 | −0.0060 −0.0191 −0.0000 | 8.93 | 45.388 | 30 |
| 195 | O 5 | −0.0055 0.0008 −0.0192 | 2.74 | 13.676 | 30 |
| 196 | O 6 | −0.0200 0.0000 0.0000 | 7.97 | 40.401 | 30 |
| 197 | O 6 | −0.0060 −0.0191 −0.0000 | 2.75 | 13.596 | 30 |
| 198 | O 6 | −0.0055 0.0008 −0.0192 | 2.56 | 12.698 | 30 |
| 199 | O 7 | −0.0200 0.0000 0.0000 | 7.34 | 36.217 | 30 |
| 200 | O 7 | −0.0060 −0.0191 −0.0000 | 2.81 | 14.110 | 30 |
| 201 | O 7 | −0.0055 0.0008 −0.0192 | 2.51 | 12.381 | 29 |
| 202 | O 8 | −0.0200 0.0000 0.0000 | 3.19 | 16.078 | 35 |
| 203 | O 8 | −0.0060 −0.0191 −0.0000 | 4.54 | 22.721 | 30 |
| 204 | O 8 | −0.0055 0.0008 −0.0192 | 4.35 | 21.791 | 33 |
| 205 | O 9 | −0.0200 0.0000 0.0000 | 1.85 | 9.291 | 32 |
| 206 | O 9 | −0.0060 −0.0191 −0.0000 | 2.75 | 13.834 | 30 |
| 207 | O 9 | −0.0055 0.0008 −0.0192 | 8.85 | 45.108 | 33 |
| 208 | O 10 | −0.0200 0.0000 0.0000 | 1.43 | 6.677 | 30 |
| 209 | O 10 | −0.0060 −0.0191 −0.0000 | 2.64 | 13.839 | 35 |
| 210 | O 10 | −0.0055 0.0008 −0.0192 | 2.82 | 13.095 | 35 |
| 211 | O 11 | −0.0200 0.0000 0.0000 | 1.72 | 8.162 | 30 |
| 212 | O 11 | −0.0060 −0.0191 −0.0000 | 2.76 | 14.293 | 32 |
| 213 | O 11 | −0.0055 0.0008 −0.0192 | 2.66 | 12.762 | 29 |
| 214 | O 12 | −0.0200 0.0000 0.0000 | 5.08 | 25.000 | 31 |
| 215 | O 12 | −0.0060 −0.0191 −0.0000 | 4.54 | 23.104 | 30 |
| 216 | O 12 | −0.0055 0.0008 −0.0192 | 4.85 | 23.528 | 29 |
| 217 | O 13 | −0.0200 0.0000 0.0000 | 3.03 | 15.241 | 31 |
| 218 | O 13 | −0.0060 −0.0191 −0.0000 | 3.05 | 15.801 | 30 |
| 219 | O 13 | −0.0055 0.0008 −0.0192 | 3.14 | 15.383 | 35 |
| 220 | O 14 | −0.0200 0.0000 0.0000 | 3.67 | 18.237 | 30 |
| 221 | O 14 | −0.0060 −0.0191 −0.0000 | 4.87 | 24.353 | 35 |
| 222 | O 14 | −0.0055 0.0008 −0.0192 | 4.65 | 23.466 | 29 |
| 223 | O 15 | −0.0200 0.0000 0.0000 | 1.89 | 9.523 | 30 |
| 224 | O 15 | −0.0060 −0.0191 −0.0000 | 2.79 | 14.063 | 30 |
| 225 | O 15 | −0.0055 0.0008 −0.0192 | 8.35 | 41.024 | 32 |
| 226 | O 16 | −0.0200 0.0000 0.0000 | 3.76 | 18.925 | 34 |
| 227 | O 16 | −0.0060 −0.0191 −0.0000 | 4.85 | 24.520 | 30 |
| 228 | O 16 | −0.0055 0.0008 −0.0192 | 4.81 | 23.894 | 29 |
| 229 | O 17 | −0.0200 0.0000 0.0000 | 4.95 | 24.509 | 30 |
| 230 | O 17 | −0.0060 −0.0191 −0.0000 | 8.42 | 41.313 | 35 |
| 231 | O 17 | −0.0055 0.0008 −0.0192 | 2.82 | 13.961 | 31 |
| 232 | O 18 | −0.0200 0.0000 0.0000 | 3.16 | 15.680 | 35 |
| 233 | O 18 | −0.0060 −0.0191 −0.0000 | 3.14 | 15.251 | 29 |
| 234 | O 18 | −0.0055 0.0008 −0.0192 | 3.09 | 15.687 | 30 |
| 235 | O 19 | −0.0200 0.0000 0.0000 | 4.76 | 23.681 | 32 |
| 236 | O 19 | −0.0060 −0.0191 −0.0000 | 4.86 | 24.179 | 31 |
| 237 | O 19 | −0.0055 0.0008 −0.0192 | 4.90 | 24.766 | 30 |
| 238 | O 20 | −0.0200 0.0000 0.0000 | 1.58 | 8.300 | 33 |
| 239 | O 20 | −0.0060 −0.0191 −0.0000 | 2.99 | 14.467 | 30 |
| 240 | O 20 | −0.0055 0.0008 −0.0192 | 2.44 | 12.821 | 31 |
| 241 | O 21 | −0.0200 0.0000 0.0000 | 1.31 | 6.712 | 30 |
| 242 | O 21 | −0.0060 −0.0191 −0.0000 | 2.73 | 13.003 | 35 |
| 243 | O 21 | −0.0055 0.0008 −0.0192 | 2.79 | 14.126 | 31 |
| 244 | O 22 | −0.0200 0.0000 0.0000 | 3.03 | 14.975 | 33 |
| 245 | O 22 | −0.0060 −0.0191 −0.0000 | 2.82 | 13.893 | 30 |
| 246 | O 22 | −0.0055 0.0008 −0.0192 | 2.85 | 14.412 | 35 |
| 247 | O 23 | −0.0200 0.0000 0.0000 | 4.82 | 24.225 | 30 |
| 248 | O 23 | −0.0060 −0.0191 −0.0000 | 8.87 | 44.796 | 30 |
| 249 | O 23 | −0.0055 0.0008 −0.0192 | 2.99 | 14.872 | 31 |
| 250 | O 24 | −0.0200 0.0000 0.0000 | 7.88 | 39.860 | 32 |
| 251 | O 24 | −0.0060 −0.0191 −0.0000 | 2.53 | 12.516 | 32 |
| 252 | O 24 | −0.0055 0.0008 −0.0192 | 2.78 | 13.942 | 34 |
| 253 | O 25 | −0.0200 0.0000 0.0000 | 7.46 | 36.778 | 31 |
| 254 | O 25 | −0.0060 −0.0191 −0.0000 | 2.62 | 13.215 | 30 |
| 255 | O 25 | −0.0055 0.0008 −0.0192 | 2.61 | 13.064 | 35 |
| 256 | O 26 | −0.0200 0.0000 0.0000 | 2.89 | 14.439 | 29 |
| 257 | O 26 | −0.0060 −0.0191 −0.0000 | 2.87 | 14.449 | 30 |
| 258 | O 26 | −0.0055 0.0008 −0.0192 | 2.71 | 13.678 | 32 |
| 259 | O 27 | −0.0200 0.0000 0.0000 | 1.89 | 9.391 | 30 |
| 260 | O 27 | −0.0060 −0.0191 −0.0000 | 2.96 | 14.585 | 30 |
| 261 | O 27 | −0.0055 0.0008 −0.0192 | 8.65 | 43.814 | 35 |
| 262 | O 28 | −0.0200 0.0000 0.0000 | 1.31 | 6.436 | 33 |
| 263 | O 28 | −0.0060 −0.0191 −0.0000 | 2.61 | 13.281 | 36 |
| 264 | O 28 | −0.0055 0.0008 −0.0192 | 3.15 | 15.089 | 30 |
| 265 | O 29 | −0.0200 0.0000 0.0000 | 1.75 | 7.984 | 35 |
| 266 | O 29 | −0.0060 −0.0191 −0.0000 | 3.61 | 16.696 | 31 |
| 267 | O 29 | −0.0055 0.0008 −0.0192 | 2.43 | 12.120 | 29 |
| 268 | O 30 | −0.0200 0.0000 0.0000 | 4.90 | 24.640 | 29 |
| 269 | O 30 | −0.0060 −0.0191 −0.0000 | 4.89 | 24.467 | 30 |
| 270 | O 30 | −0.0055 0.0008 −0.0192 | 4.97 | 25.054 | 30 |
| 271 | O 31 | −0.0200 0.0000 0.0000 | 3.38 | 17.160 | 33 |
| 272 | O 31 | −0.0060 −0.0191 −0.0000 | 3.22 | 16.335 | 29 |
| 273 | O 31 | −0.0055 0.0008 −0.0192 | 3.31 | 16.170 | 35 |
| 274 | O 32 | −0.0200 0.0000 0.0000 | 3.70 | 18.398 | 31 |
| 275 | O 32 | −0.0060 −0.0191 −0.0000 | 4.66 | 22.840 | 31 |
| 276 | O 32 | −0.0055 0.0008 −0.0192 | 5.00 | 24.961 | 30 |
| 277 | O 33 | −0.0200 0.0000 0.0000 | 1.81 | 9.146 | 30 |
| 278 | O 33 | −0.0060 −0.0191 −0.0000 | 3.01 | 15.099 | 35 |
| 279 | O 33 | −0.0055 0.0008 −0.0192 | 8.07 | 39.881 | 32 |
| 280 | O 34 | −0.0200 0.0000 0.0000 | 3.68 | 18.447 | 31 |
| 281 | O 34 | −0.0060 −0.0191 −0.0000 | 4.72 | 23.485 | 29 |
| 282 | O 34 | −0.0055 0.0008 −0.0192 | 4.84 | 24.052 | 32 |
| 283 | O 35 | −0.0200 0.0000 0.0000 | 4.78 | 23.713 | 33 |
| 284 | O 35 | −0.0060 −0.0191 −0.0000 | 8.18 | 40.512 | 33 |
| 285 | O 35 | −0.0055 0.0008 −0.0192 | 3.04 | 15.289 | 30 |
| 286 | O 36 | −0.0200 0.0000 0.0000 | 3.40 | 16.917 | 30 |
| 287 | O 36 | −0.0060 −0.0191 −0.0000 | 3.25 | 15.825 | 35 |
| 288 | O 36 | −0.0055 0.0008 −0.0192 | 3.24 | 16.379 | 30 |
| 289 | P 37 | −0.0200 0.0000 0.0000 | 12.00 | 59.537 | 35 |
| 290 | P 37 | −0.0060 −0.0191 −0.0000 | 12.09 | 60.868 | 35 |
| 291 | P 37 | −0.0055 0.0008 −0.0192 | 11.71 | 57.900 | 32 |
| 292 | P 38 | −0.0200 0.0000 0.0000 | 12.52 | 63.014 | 31 |
| 293 | P 38 | −0.0060 −0.0191 −0.0000 | 11.62 | 57.418 | 31 |
| 294 | P 38 | −0.0055 0.0008 −0.0192 | 12.14 | 61.438 | 32 |
| 295 | P 39 | −0.0200 0.0000 0.0000 | 12.10 | 60.205 | 30 |
| 296 | P 39 | −0.0060 −0.0191 −0.0000 | 12.08 | 61.420 | 30 |
| 297 | P 39 | −0.0055 0.0008 −0.0192 | 11.45 | 56.727 | 30 |
| 298 | P 40 | −0.0200 0.0000 0.0000 | 12.33 | 61.956 | 30 |
| 299 | P 40 | −0.0060 −0.0191 −0.0000 | 11.57 | 57.025 | 32 |
| 300 | P 40 | −0.0055 0.0008 −0.0192 | 12.04 | 60.853 | 30 |
| 301 | Cr 41 | −0.0200 0.0000 0.0000 | 3.86 | 19.188 | 31 |
| 302 | Cr 41 | −0.0060 −0.0191 −0.0000 | 3.28 | 16.592 | 31 |
| 303 | Cr 41 | −0.0055 0.0008 −0.0192 | 3.24 | 16.526 | 31 |
| 304 | Cr 42 | −0.0200 0.0000 0.0000 | 5.56 | 27.801 | 31 |
| 305 | Cr 42 | −0.0060 −0.0191 −0.0000 | 3.59 | 17.909 | 34 |
| 306 | Cr 42 | −0.0055 0.0008 −0.0192 | 3.67 | 18.087 | 35 |
| 307 | Cr 43 | −0.0200 0.0000 0.0000 | 5.55 | 27.785 | 33 |
| 308 | Cr 43 | −0.0060 −0.0191 −0.0000 | 3.65 | 18.276 | 33 |
| 309 | Cr 43 | −0.0055 0.0008 −0.0192 | 3.73 | 18.457 | 35 |
| 310 | Cr 44 | −0.0200 0.0000 0.0000 | 4.14 | 20.865 | 32 |
| 311 | Cr 44 | −0.0060 −0.0191 −0.0000 | 3.42 | 16.929 | 35 |
| 312 | Cr 44 | −0.0055 0.0008 −0.0192 | 3.38 | 16.440 | 31 |
| 313 | Ga 45 | −0.0200 0.0000 0.0000 | 1.13 | 6.005 | 34 |
| 314 | Ga 45 | −0.0060 −0.0191 −0.0000 | 4.42 | 21.602 | 31 |
| 315 | Ga 45 | −0.0055 0.0008 −0.0192 | 4.98 | 25.177 | 31 |
| 316 | Ga 46 | −0.0200 0.0000 0.0000 | 5.05 | 25.783 | 35 |
| 317 | Ga 46 | −0.0060 −0.0191 −0.0000 | 5.20 | 25.482 | 31 |
| 318 | Ga 46 | −0.0055 0.0008 −0.0192 | 4.10 | 21.029 | 33 |
| 319 | Ga 47 | −0.0200 0.0000 0.0000 | 1.17 | 5.659 | 34 |
| 320 | Ga 47 | −0.0060 −0.0191 −0.0000 | 4.44 | 21.866 | 31 |
| 321 | Ga 47 | −0.0055 0.0008 −0.0192 | 5.68 | 28.928 | 30 |
| 322 | Ga 48 | −0.0200 0.0000 0.0000 | 5.34 | 27.065 | 35 |
| 323 | Ga 48 | −0.0060 −0.0191 −0.0000 | 5.71 | 28.754 | 30 |
| 324 | Ga 48 | −0.0055 0.0008 −0.0192 | 4.83 | 23.316 | 30 |
| 325 | Ru 49 | −0.0200 0.0000 0.0000 | 4.45 | 22.265 | 30 |
| 326 | Ru 49 | −0.0060 −0.0191 −0.0000 | 4.54 | 21.935 | 33 |
| 327 | Ru 49 | −0.0055 0.0008 −0.0192 | 5.14 | 25.142 | 31 |
| 328 | Ru 50 | −0.0200 0.0000 0.0000 | 7.17 | 34.909 | 32 |
| 329 | Ru 50 | −0.0060 −0.0191 −0.0000 | 5.13 | 25.769 | 30 |
| 330 | Ru 50 | −0.0055 0.0008 −0.0192 | 5.26 | 25.990 | 30 |
| 331 | Ru 51 | −0.0200 0.0000 0.0000 | 7.20 | 36.744 | 31 |
| 332 | Ru 51 | −0.0060 −0.0191 −0.0000 | 5.23 | 25.638 | 31 |
| 333 | Ru 51 | −0.0055 0.0008 −0.0192 | 5.04 | 25.878 | 32 |
| 334 | Ru 52 | −0.0200 0.0000 0.0000 | 4.57 | 21.999 | 32 |
| 335 | Ru 52 | −0.0060 −0.0191 −0.0000 | 5.33 | 26.026 | 30 |
| 336 | Ru 52 | −0.0055 0.0008 −0.0192 | 4.38 | 22.108 | 30 |
| 337 | Ru 53 | −0.0200 0.0000 0.0000 | 4.49 | 22.737 | 30 |
| 338 | Ru 53 | −0.0060 −0.0191 −0.0000 | 4.56 | 23.433 | 34 |
| 339 | Ru 53 | −0.0055 0.0008 −0.0192 | 4.72 | 23.863 | 31 |
| 340 | Ru 54 | −0.0200 0.0000 0.0000 | 4.80 | 22.999 | 30 |
| 341 | Ru 54 | −0.0060 −0.0191 −0.0000 | 4.50 | 22.114 | 35 |
| 342 | Ru 54 | −0.0055 0.0008 −0.0192 | 5.13 | 26.193 | 30 |
| 343 | Ru 55 | −0.0200 0.0000 0.0000 | 4.14 | 21.155 | 30 |
| 344 | Ru 55 | −0.0060 −0.0191 −0.0000 | 5.13 | 25.538 | 31 |
| 345 | Ru 55 | −0.0055 0.0008 −0.0192 | 4.33 | 22.019 | 31 |
| 346 | Ru 56 | −0.0200 0.0000 0.0000 | 5.11 | 25.324 | 30 |
| 347 | Ru 56 | −0.0060 −0.0191 −0.0000 | 4.65 | 22.828 | 32 |
| 348 | Ru 56 | −0.0055 0.0008 −0.0192 | 4.90 | 24.178 | 30 |
| 349 | Ru 57 | −0.0200 0.0000 0.0000 | 4.38 | 22.496 | 34 |
| 350 | Ru 57 | −0.0060 −0.0191 −0.0000 | 4.21 | 21.589 | 35 |
| 351 | Ru 57 | −0.0055 0.0008 −0.0192 | 4.71 | 23.333 | 31 |
| 352 | Ru 58 | −0.0200 0.0000 0.0000 | 3.92 | 19.793 | 35 |
| 353 | Ru 58 | −0.0060 −0.0191 −0.0000 | 4.41 | 22.658 | 31 |
| 354 | Ru 58 | −0.0055 0.0008 −0.0192 | 4.15 | 21.128 | 30 |
| 355 | Ru 59 | −0.0200 0.0000 0.0000 | 4.28 | 20.826 | 31 |
| 356 | Ru 59 | −0.0060 −0.0191 −0.0000 | 4.23 | 21.303 | 31 |
| 357 | Ru 59 | −0.0055 0.0008 −0.0192 | 4.48 | 22.641 | 30 |
| 358 | Ru 60 | −0.0200 0.0000 0.0000 | 4.14 | 21.281 | 34 |
| 359 | Ru 60 | −0.0060 −0.0191 −0.0000 | 4.72 | 23.774 | 30 |
| 360 | Ru 60 | −0.0055 0.0008 −0.0192 | 4.41 | 21.510 | 30 |

## The run that the report quotes

```
DAV:  25    -0.747143281476E+03    0.88157E-04   -0.13369E-04 17880   0.360E-02    0.467E-02
DAV:  26    -0.747143251079E+03    0.30397E-04   -0.74312E-05 16648   0.265E-02    0.342E-02
DAV:  27    -0.747143228034E+03    0.23045E-04   -0.50438E-05 14496   0.227E-02    0.251E-02
DAV:  28    -0.747143187539E+03    0.40495E-04   -0.39644E-05 14464   0.184E-02    0.926E-03
DAV:  29    -0.747143182266E+03    0.52729E-05   -0.19215E-05 12096   0.172E-02    0.696E-03
DAV:  30    -0.747143179791E+03    0.24755E-05   -0.12449E-05 11176   0.138E-02    0.505E-03
DAV:  31    -0.747143181589E+03   -0.17982E-05   -0.79925E-06 10432   0.136E-02
   1 F= -.74714318E+03 E0= -.74714318E+03  d E =-.220843E-13  mag=    22.0000
```

```
  FREE ENERGIE OF THE ION-ELECTRON SYSTEM (eV)
  ---------------------------------------------------
  free  energy   TOTEN  =      -747.14318159 eV

  energy  without entropy=     -747.14318159  energy(sigma->0) =     -747.14318159
 POSITION                                       TOTAL-FORCE (eV/Angst)
 -----------------------------------------------------------------------------------
      6.78890      5.28571      0.75453         0.008318     -0.005063     -0.003000
      7.62478      5.56704      7.52254        -0.000377     -0.006817     -0.002332
      6.25115      3.38942      5.24292        -0.005066     -0.009478     -0.002052
      4.48484      4.79976      7.54120         0.003143      0.000130      0.005871
      4.56884      1.88115      7.19128        -0.002762     -0.002517     -0.000368
      2.99302      7.33945      1.09001        -0.009055     -0.006962      0.008391
     10.44324      0.99094      7.60740        -0.001949      0.000649      0.002511
      8.95296      3.51012      1.13939        -0.003231      0.002482     -0.001813
      9.73836      3.48999      7.47068        -0.000225     -0.000132     -0.003182
      7.13849      4.83576      3.33436         0.023521     -0.014238      0.012401
      5.83339      2.80646      1.20165         0.005353     -0.005990     -0.001870
      6.65635      3.09847      7.88399         0.004648     -0.003491      0.009909
      2.92508      1.98511      1.30222        -0.002884     -0.004194      0.003325
      4.25377      3.98379      3.48668        -0.139918      0.106044     -0.061417
      3.69876      4.84395      1.21147        -0.113317     -0.016390     -0.011245
      9.21352      4.31183      5.16704         0.001211     -0.001060     -0.001339
      8.87948      6.43514      1.50616         0.014387     -0.002795      0.009281
     10.52730      6.32651      7.38754         0.002509     -0.000700     -0.015394
      6.65321      0.72343      5.18682         0.000800      0.000912     -0.004660
      4.97801      1.38356      3.11519        -0.005142      0.002193     -0.003533
      6.39673      7.97267      0.98593         0.003479      0.010359     -0.005250
      1.79500      0.57830      3.31607        -0.000253      0.006515     -0.004936
      4.67820      6.38156      2.92391        -0.314788     -0.275682     -0.041012
      2.90480      2.81586      5.43757        -0.002663     -0.000578      0.001292
     10.53798      5.48427      3.25535        -0.598143      0.110450      0.186548
     11.64205      7.74344      5.39346        -0.005615      0.000385      0.000636
      9.86682      8.06524      3.12855         0.003285     -0.012276     -0.002446
      7.08492      0.44640      7.80799        -0.000089     -0.000370      0.002811
      8.43555      6.88841      5.53852         0.008218      0.012843     -0.002516
      6.78424      7.53838      3.54569         0.009230      0.003633      0.001174
      5.57079      6.11540      5.66465        -0.002916     -0.002926      0.009802
      6.86972      8.16475      7.92506        -0.000065      0.003450      0.000653
      3.57734      0.23789      5.57877         0.003163      0.005909      0.008027
      6.54554      0.17111      0.80806         0.001851     -0.003506      0.004505
      8.74949      1.93765      5.77167         0.000852     -0.000462     -0.001566
      7.84524      2.20698      3.03966         0.013494      0.008096      0.000648
      9.72368      3.08030      6.00972         0.002589     -0.004167      0.004416
      3.69832      5.22818      2.68243         1.261259      0.101705     -0.085704
      9.82286      7.61496      1.67344        -0.014737      0.035064     -0.023041
      3.61521      0.70977      7.02409         0.005120     -0.000069     -0.009035
      4.69143      1.11374      1.08504        -0.000031     -0.001649     -0.003602
      5.14502      7.61429      4.45879        -0.017788     -0.039668     -0.040295
      8.28455      0.70291      4.23615         0.004935     -0.001892      0.005118
      6.10575      3.07580      3.23088        -0.026351      0.030630     -0.002783
      6.61934      1.90553      6.53105        -0.002433      0.003887     -0.002723
      7.97785      3.97892      8.72793         0.005762      0.006043      0.007774
      6.82256      6.41407      2.15868        -0.065024     -0.009957      0.012080
      5.36641     -0.14691      4.31413        -0.009811     -0.005749      0.008145
      4.24194      4.51861      5.57002         0.003491      0.003436     -0.018306
      2.42999      3.59743      0.05291         0.016330      0.001864     -0.003305
     11.02051      4.71965      8.63901        -0.016024      0.002817     -0.006254
      7.93969      1.79200      1.01131         0.006089      0.003299     -0.007156
      8.75956      7.25080      7.62640        -0.005118     -0.005092      0.000316
      9.19894      3.78415      3.10803        -0.056261     -0.036476     -0.013378
      5.48957      6.52591      7.68137        -0.002542      0.001773     -0.007047
      7.32438      5.20042      5.43338        -0.005702      0.005546     -0.000961
      1.61031      0.38325      1.26172        -0.000195     -0.009075      0.011554
     10.58891      5.96281      5.35890        -0.006248      0.017305      0.066589
     11.82444      7.94735      7.44771         0.004544     -0.002074     -0.005929
      2.85469      2.35555      3.33667         0.019147      0.004077      0.015675
 -----------------------------------------------------------------------------------
    total drift:                                0.007624      0.003507      0.000179
```

## Frequencies at the wave vectors that the supercell holds, in THz

Further known sources of error: the phonons' missing dipole–dipole term.
